# Thermal conductivity of the lattice: LiScAlPbBr9, polymorph F3

The DFT runs are in VASP (r²SCAN+rVV10).

The nominal charges in LiScAlPbBr9 are Li +1, Sc +3, Al +3, Pb +2 and Br -1.

Thermal conductivity of the lattice of polymorph F3, from three-phonon and isotope scattering in the learned potential (phono3py, relaxation times, with the terms between branches)
Polymorph F3's values are those of ordering F3-1 (P-1, 26 atoms) alone. It stands for 100% of the weight at 300 K, which is its own and that of any other orderings that weren't calculated and are assigned to it. It is periodic, so disorder among the sites isn't included.
| T (K) | Mean over directions (W/(m K)) | Share from coherence between branches |
| --- | --- | --- |
| 100 | 0.458 | 22% |
| 200 | 0.325 | 44% |
| 300 | 0.287 | 57% |
| 600 | 0.262 | 76% |
| 900 | 0.262 | 84% |

At 300 K, in W/(m K)
| Mean | Error bar | Along a | Along b | Along c | Mean with 30 nm grains |
| --- | --- | --- | --- | --- | --- |
| 0.29 | ±0.05 | 0.224 | 0.429 | 0.223 | 0.272 |

Sources of the error bar of F3, added in quadrature
| Source | Arithmetic | Change (W/(m K)) |
| --- | --- | --- |
| Mesh, carried on to an endless one | (0.287 − 0.269)/(∛(216/84) − 1) | 0.049 |
| Range of the constants | 0.260 − 0.269 | −0.009 |
| The potential against DFT, in the particle part | 0.123 × (1.03²/1.02^3.5 − 1) | −0.001 |
| The potential against DFT, in the coherence | 0.164 × (1/√1.02 − 1) | −0.002 |

Diffusivity κ/C and effusivity √(κC) of F3, from the mean conductivity and the harmonic heat capacity
| T (K) | κ (W/(m K)) | C (MJ/(m³ K)) | Diffusivity (mm²/s) | Effusivity (W √s/(m² K)) |
| --- | --- | --- | --- | --- |
| 100 | 0.458 | 0.998 | 0.459 | 680 |
| 300 | 0.287 | 1.29 | 0.223 | 610 |
| 600 | 0.262 | 1.34 | 0.196 | 590 |

The modes of F3 at 300 K, with medians weighted by the heat carried as particles
| Median frequency (THz) | Speed (km/s) | Lifetime (ps) | Mean free path (nm) |
| --- | --- | --- | --- |
| 0.6 | 1.06 | 2.7 | 2.9 |

Anharmonicity of F3
| T (K) | Width ÷ frequency, capped at 100%, mean by heat capacity | Heat capacity in overdamped modes | Anharmonic share of the rms force |
| --- | --- | --- | --- |
| 100 | 3.3% | 0.0% | 20% |
| 300 | 9.7% | 0.0% | 48% |
| 600 | 19.3% | 0.3% | 69% |

The potential's forces over r²SCAN+rVV10's, in a shaken cell of F3
| Part | Ratio | Rms miss |
| --- | --- | --- |
| Harmonic | 1.02 | 4% |
| Anharmonic | 1.03 | 4% |

Limits and warnings
The bar is the mean's alone, and covers the mesh and the range of the third-order constants, and the potential's difference from DFT. It doesn't cover the harmonic supercell's size, four-phonon scattering, the shift of frequencies with temperature or defects, which may matter more.
In F3 the modes' widths at 300 K average 10% of their frequencies, counting none as over 100%, and modes wider than their frequency hold 0.0% of the heat capacity. The theory takes the widths to be small, so the value is far rougher than its bar.
With the force constants interpolated between the supercell's own wave vectors, F3 has imaginary modes down to 0.28i THz, which are left out of any sum that meets them. At q = (−8/29, −1/29, −11/29) in the conventional cell's reciprocal axes, interpolation gives 0.28i THz, and a supercell that holds that wave vector gives 0.44 THz. So that mode is an artefact of the interpolation.
In F3 48% of the rms force at 300 K isn't harmonic, so its values at that temperature and above are rough.
For Li in F3 43% of the rms force isn't harmonic at 100 K, so that element's motion is rough from there.
No separate long-range electric term is added to the phonons, so the splitting of longitudinal from transverse optical modes is missing at Γ and rough near it.
The values are for a perfect crystal, and assume that the phase survives at each temperature.

Wall time and hardware
The test of anharmonicity, the third-order constants and phono3py's three runs, in the learned potential, for F3 (26 atoms in the cell): 654 s on one H100 and 20 CPU cores, both shared with up to five other calculations.
Three self-consistent points with forces in r²SCAN+rVV10 (VASP, without symmetry), for F3 (26 atoms in the cell): 8 min on 60 CPU cores.






Further known sources of error: the Lorentzian lines, which overstate the terms between branches.